# Phonons of CsHgCl3 in DFT: Cs3K4Hg9Au2Cl27

Calculated with VASP (r²SCAN+rVV10) and phonopy.

## The displacements

| Run | Atom | Displacement (Å) | Energy above the undisplaced cell (meV) | Restoring force over displacement (eV/Å²) | Electronic steps |
| --- | --- | --- | --- | --- | --- |
| 1 | Cl 1 | 0.0000 0.0000 −0.0200 | 0.34 | 2.499 | 10 |
| 2 | Cl 1 | 0.0100 −0.0173 0.0000 | 1.15 | 4.343 | 10 |
| 3 | Cl 1 | −0.0100 −0.0173 0.0000 | 0.34 | 1.721 | 10 |
| 4 | Cl 4 | 0.0000 0.0000 −0.0200 | 0.31 | 2.471 | 10 |
| 5 | Cl 4 | 0.0100 −0.0173 0.0000 | 0.30 | 1.700 | 10 |
| 6 | Cl 4 | −0.0100 −0.0173 0.0000 | 1.06 | 4.125 | 10 |
| 7 | Cl 7 | 0.0000 0.0000 −0.0200 | 0.65 | 2.424 | 10 |
| 8 | Cl 7 | 0.0100 −0.0173 0.0000 | 0.34 | 1.616 | 10 |
| 9 | Cl 7 | −0.0100 −0.0173 0.0000 | 0.66 | 1.793 | 10 |
| 10 | Cl 10 | 0.0000 0.0000 −0.0200 | 0.90 | 3.780 | 10 |
| 11 | Cl 10 | 0.0100 −0.0173 0.0000 | 0.18 | 1.828 | 10 |
| 12 | Cl 10 | −0.0100 −0.0173 0.0000 | 0.70 | 5.616 | 10 |
| 13 | Cl 13 | 0.0000 0.0000 −0.0200 | 0.79 | 3.809 | 10 |
| 14 | Cl 13 | 0.0100 −0.0173 0.0000 | 0.89 | 2.942 | 10 |
| 15 | Cl 13 | −0.0100 −0.0173 0.0000 | 1.70 | 5.838 | 10 |
| 16 | Cl 16 | 0.0000 0.0000 −0.0200 | 0.88 | 3.963 | 10 |
| 17 | Cl 16 | 0.0100 −0.0173 0.0000 | 0.23 | 2.222 | 10 |
| 18 | Cl 16 | −0.0100 −0.0173 0.0000 | 0.82 | 5.758 | 10 |
| 19 | Cl 19 | 0.0000 0.0000 −0.0200 | 0.69 | 2.823 | 10 |
| 20 | Cl 19 | 0.0100 −0.0173 0.0000 | 0.42 | 2.222 | 10 |
| 21 | Cl 19 | −0.0100 −0.0173 0.0000 | 0.96 | 6.367 | 10 |
| 22 | Cl 22 | 0.0000 0.0000 −0.0200 | 0.63 | 4.318 | 10 |
| 23 | Cl 22 | 0.0100 −0.0173 0.0000 | 0.51 | 1.773 | 10 |
| 24 | Cl 22 | −0.0100 −0.0173 0.0000 | 1.39 | 5.416 | 10 |
| 25 | Cl 25 | 0.0000 0.0000 −0.0200 | 0.69 | 2.764 | 10 |
| 26 | Cl 25 | 0.0100 −0.0173 0.0000 | 1.24 | 6.787 | 10 |
| 27 | Cl 25 | −0.0100 −0.0173 0.0000 | 0.45 | 2.440 | 10 |
| 28 | Cs 28 | 0.0000 0.0000 −0.0200 | 0.32 | 1.220 | 10 |
| 29 | Cs 28 | 0.0100 −0.0173 0.0000 | 0.23 | 0.905 | 10 |
| 30 | Cs 28 | −0.0100 −0.0173 0.0000 | 0.25 | 1.185 | 10 |
| 31 | Cs 31 | 0.0000 0.0000 −0.0200 | 0.18 | 1.052 | 10 |
| 32 | Cs 31 | 0.0100 −0.0173 0.0000 | 0.14 | 0.876 | 10 |
| 33 | Cs 31 | −0.0100 −0.0173 0.0000 | 0.16 | 0.967 | 10 |
| 34 | Cs 34 | 0.0000 0.0000 −0.0200 | 0.30 | 0.996 | 10 |
| 35 | Cs 34 | 0.0100 −0.0173 0.0000 | 0.18 | 0.861 | 10 |
| 36 | Cs 34 | −0.0100 −0.0173 0.0000 | 0.22 | 1.205 | 10 |
| 37 | Hg 37 | 0.0000 0.0000 −0.0200 | 1.68 | 7.916 | 10 |
| 38 | Hg 37 | 0.0100 −0.0173 0.0000 | 1.01 | 5.136 | 10 |
| 39 | Hg 37 | −0.0100 −0.0173 0.0000 | 2.34 | 10.828 | 10 |
| 40 | Hg 40 | 0.0000 0.0000 −0.0200 | 0.97 | 6.435 | 10 |
| 41 | Hg 40 | 0.0100 −0.0173 0.0000 | 1.03 | 5.602 | 10 |
| 42 | Hg 40 | −0.0100 −0.0173 0.0000 | 2.31 | 11.814 | 10 |
| 43 | Hg 43 | 0.0000 0.0000 −0.0200 | 1.58 | 7.312 | 10 |
| 44 | Hg 43 | 0.0100 −0.0173 0.0000 | 1.31 | 5.562 | 10 |
| 45 | Hg 43 | −0.0100 −0.0173 0.0000 | 1.03 | 4.705 | 10 |
| 46 | Cl 1 | 0.0000 0.0000 0.0200 | 0.69 | 2.545 | 10 |
| 47 | Cl 1 | −0.0100 0.0173 0.0000 | 0.61 | 4.345 | 10 |
| 48 | Cl 1 | 0.0100 0.0173 0.0000 | 0.38 | 1.743 | 10 |
| 49 | Cl 4 | 0.0000 0.0000 0.0200 | 0.71 | 2.504 | 10 |
| 50 | Cl 4 | −0.0100 0.0173 0.0000 | 0.40 | 1.704 | 10 |
| 51 | Cl 4 | 0.0100 0.0173 0.0000 | 0.62 | 4.171 | 10 |
| 52 | Cl 7 | 0.0000 0.0000 0.0200 | 0.33 | 2.389 | 10 |
| 53 | Cl 7 | −0.0100 0.0173 0.0000 | 0.33 | 1.624 | 10 |
| 54 | Cl 7 | 0.0100 0.0173 0.0000 | 0.08 | 1.819 | 10 |
| 55 | Cl 10 | 0.0000 0.0000 0.0200 | 0.62 | 3.696 | 10 |
| 56 | Cl 10 | −0.0100 0.0173 0.0000 | 0.58 | 1.821 | 10 |
| 57 | Cl 10 | 0.0100 0.0173 0.0000 | 1.64 | 5.918 | 10 |
| 58 | Cl 13 | 0.0000 0.0000 0.0200 | 0.76 | 3.868 | 10 |
| 59 | Cl 13 | −0.0100 0.0173 0.0000 | 0.30 | 2.915 | 10 |
| 60 | Cl 13 | 0.0100 0.0173 0.0000 | 0.60 | 5.545 | 10 |
| 61 | Cl 16 | 0.0000 0.0000 0.0200 | 0.71 | 3.899 | 10 |
| 62 | Cl 16 | −0.0100 0.0173 0.0000 | 0.68 | 2.184 | 10 |
| 63 | Cl 16 | 0.0100 0.0173 0.0000 | 1.55 | 6.002 | 10 |
| 64 | Cl 19 | 0.0000 0.0000 0.0200 | 0.46 | 2.827 | 10 |
| 65 | Cl 19 | −0.0100 0.0173 0.0000 | 0.49 | 2.210 | 10 |
| 66 | Cl 19 | 0.0100 0.0173 0.0000 | 1.70 | 6.780 | 10 |
| 67 | Cl 22 | 0.0000 0.0000 0.0200 | 1.16 | 4.476 | 10 |
| 68 | Cl 22 | −0.0100 0.0173 0.0000 | 0.23 | 1.792 | 10 |
| 69 | Cl 22 | 0.0100 0.0173 0.0000 | 0.76 | 5.218 | 10 |
| 70 | Cl 25 | 0.0000 0.0000 0.0200 | 0.45 | 2.784 | 10 |
| 71 | Cl 25 | −0.0100 0.0173 0.0000 | 1.59 | 7.281 | 10 |
| 72 | Cl 25 | 0.0100 0.0173 0.0000 | 0.55 | 2.446 | 10 |
| 73 | Cs 28 | 0.0000 0.0000 0.0200 | 0.20 | 1.233 | 10 |
| 74 | Cs 28 | −0.0100 0.0173 0.0000 | 0.15 | 0.897 | 10 |
| 75 | Cs 28 | 0.0100 0.0173 0.0000 | 0.24 | 1.187 | 10 |
| 76 | Cs 31 | 0.0000 0.0000 0.0200 | 0.27 | 1.071 | 10 |
| 77 | Cs 31 | −0.0100 0.0173 0.0000 | 0.22 | 0.845 | 10 |
| 78 | Cs 31 | 0.0100 0.0173 0.0000 | 0.24 | 0.943 | 10 |
| 79 | Cs 34 | 0.0000 0.0000 0.0200 | 0.12 | 0.990 | 10 |
| 80 | Cs 34 | −0.0100 0.0173 0.0000 | 0.19 | 0.857 | 10 |
| 81 | Cs 34 | 0.0100 0.0173 0.0000 | 0.28 | 1.179 | 10 |
| 82 | Hg 37 | 0.0000 0.0000 0.0200 | 1.50 | 7.829 | 10 |
| 83 | Hg 37 | −0.0100 0.0173 0.0000 | 1.06 | 5.083 | 10 |
| 84 | Hg 37 | 0.0100 0.0173 0.0000 | 1.99 | 10.701 | 10 |
| 85 | Hg 40 | 0.0000 0.0000 0.0200 | 1.65 | 6.554 | 10 |
| 86 | Hg 40 | −0.0100 0.0173 0.0000 | 1.24 | 5.552 | 10 |
| 87 | Hg 40 | 0.0100 0.0173 0.0000 | 2.46 | 11.957 | 10 |
| 88 | Hg 43 | 0.0000 0.0000 0.0200 | 1.33 | 7.075 | 10 |
| 89 | Hg 43 | −0.0100 0.0173 0.0000 | 0.95 | 5.598 | 10 |
| 90 | Hg 43 | 0.0100 0.0173 0.0000 | 0.90 | 4.768 | 10 |

## The run that the report quotes

```
DAV:   4    -0.896287844883E+03   -0.10531E-02   -0.99666E-03  6704   0.453E-01    0.642E-01
DAV:   5    -0.896288269050E+03   -0.42417E-03   -0.17699E-03  6220   0.106E-01    0.134E-01
DAV:   6    -0.896288247913E+03    0.21137E-04   -0.27399E-04  6448   0.114E-01    0.492E-02
DAV:   7    -0.896288287688E+03   -0.39775E-04   -0.72387E-05  5872   0.226E-02    0.442E-02
DAV:   8    -0.896288298111E+03   -0.10422E-04   -0.69852E-06  4088   0.101E-02    0.198E-02
DAV:   9    -0.896288295888E+03    0.22230E-05   -0.27538E-06  3232   0.522E-03    0.684E-03
DAV:  10    -0.896288295535E+03    0.35284E-06   -0.98186E-07  2928   0.498E-03
   1 F= -.89628830E+03 E0= -.89628830E+03  d E =-.820686E-52
```

```
  FREE ENERGIE OF THE ION-ELECTRON SYSTEM (eV)
  ---------------------------------------------------
  free  energy   TOTEN  =      -896.28829553 eV

  energy  without entropy=     -896.28829553  energy(sigma->0) =     -896.28829553
 POSITION                                       TOTAL-FORCE (eV/Angst)
 -----------------------------------------------------------------------------------
     -3.23977    -12.02891     -1.33401        -0.015848      0.007251     -0.007941
     -1.13126    -19.59976     -4.43224        -0.000872     -0.016826     -0.008388
      4.37103    -13.98831     -7.53047         0.015546      0.008218     -0.007883
     -3.34727    -15.90980     -1.46204         0.011829      0.001626     -0.008657
      2.28343    -17.75240     -4.56026        -0.009574      0.009094     -0.009084
      1.06382    -11.95477     -7.65850        -0.006289     -0.008025     -0.002454
     -2.28551     -9.85717     -7.44600         0.021362      0.007140      0.013711
      3.09506     -8.45496     -1.24954        -0.015720      0.008905      0.009444
     -0.80957     -4.49635     -4.34778         0.000808     -0.018394      0.008562
     -5.52528    -11.66270     -7.64921        -0.014928     -0.019947      0.007508
     -0.30565    -21.76217     -1.45275         0.021506     -0.001189      0.006523
      5.83093    -12.19211     -4.55098        -0.010796      0.020825      0.007355
     -3.72054     -8.34974     -1.30794         0.012292      0.026645     -0.001703
      2.50712    -10.45147     -4.40617        -0.025864     -0.001611      0.000880
      1.21344     -4.00729     -7.50439         0.015115     -0.025074      0.000090
     -0.89392    -11.77605     -4.48869         0.038330      0.070254     -0.074266
     -2.52317    -17.69462     -7.58693         0.013330      0.000715      0.003511
      3.41709    -16.14631     -1.39047        -0.010685      0.013246      0.004357
      1.05309    -15.70185     -7.93788        -0.015863     -0.013633      0.005886
     -0.95626    -15.86957     -4.83964        -0.001598      0.016611      0.004997
     -0.09683    -14.04556     -1.74142         0.017952     -0.010180      0.006759
      3.18658    -12.46441     -1.45465         0.010558      0.014117     -0.015624
      0.78071    -19.33594     -7.65111         0.005755     -0.012850     -0.012261
     -3.96728    -13.81663     -4.55287        -0.017650     -0.000975     -0.013228
     -1.06232     -8.18859     -3.96005         0.005153     -0.004958      0.008022
      0.02386     -6.38996     -0.86182        -0.005479     -0.002758      0.008873
      1.03843     -8.22993     -7.05828         0.061616      0.110607     -0.049298
     -0.04045    -10.21745     -1.24079        -0.003928     -0.003466      0.001876
      2.28455     -6.33055     -4.33902         0.002238      0.002050      0.006192
     -2.24410     -6.26049     -7.43725        -0.002004      0.001795      0.002418
     -2.12983    -13.80764     -7.68770         0.002634      0.001863     -0.000142
     -0.14579    -17.74917     -1.49124         0.003058      0.002029     -0.002125
      2.27565    -14.06018     -4.58947        -0.005058      0.002905     -0.002832
     -4.37089    -10.07030     -4.44764         0.001416     -0.003071      0.003638
      4.32234    -10.15440     -7.54587         0.004638     -0.003706      0.003754
      0.04855     -2.58379     -1.34941        -0.000039      0.002988      0.004811
     -4.39218    -10.11756     -9.11133         0.015410      0.002747      0.008155
      4.37391    -10.14921     -2.91487        -0.004079      0.005547      0.006508
      0.01827     -2.54172     -6.01310        -0.001629     -0.008331      0.004333
     -0.01678    -10.09238     -5.99000        -0.112917     -0.214828      0.100408
      2.18441     -6.37259     -9.08823         0.008734      0.013234     -0.023870
     -2.15762     -6.32620     -2.89176        -0.009754      0.004550     -0.015089
     -2.20602    -13.94281     -2.91413        -0.000776      0.015339      0.001710
      0.00935    -17.74756     -6.01236        -0.002716     -0.006645      0.005211
      2.19667    -13.92661     -9.11059         0.004785      0.006165      0.009356
 -----------------------------------------------------------------------------------
    total drift:                               -0.000059      0.000584     -0.001664
```

## Frequencies at the wave vectors that the supercell holds, in THz

Further known sources of error: the phonons' missing dipole–dipole term.
